# A search for the first reaction for F1-1: Sc2SnI8

Its self-consistent runs, the preliminary ones and those for corrections included. Energies and band edges depend on the cutoff and k-points, and different programs and functionals share no zero
| Program | Functional | Cutoff (eV) | Cell | Å³/atom | k-points | Energy (eV) | Pressure (GPa) | Largest force (eV/Å) |
| --- | --- | --- | --- | --- | --- | --- | --- | --- |
| VASP | r2scan+rvv10 (spin) | 500 | Sc2I6 | 40.857 | 4 | −184.59865 |  | 0.0376 |
| VASP | r2scan+rvv10 | 600 | Sc2I6 | 38.146 | 4 | −184.68624 | −0.011 | 0.0019 |
| VASP | r2scan+rvv10 | 600 | Sc2I6 | 38.146 | 15 | −184.68634 | −0.013 | 0.0025 |
| VASP | r2scan+rvv10 (spin) | 500 | Sn3I6 | 40.501 | 7 | −223.63138 |  | 0.0540 |
| VASP | r2scan+rvv10 | 600 | Sn3I6 | 38.609 | 6 | −223.70670 | 0.012 | 0.0159 |
| VASP | r2scan+rvv10 | 600 | Sn3I6 | 38.609 | 20 | −223.69228 | 0.030 | 0.0312 |
| VASP | r2scan+rvv10 (spin) | 500 | Sn5I10 | 43.650 | 4 | −372.75196 |  | 0.0657 |
| VASP | r2scan+rvv10 | 600 | Sn5I10 | 40.909 | 4 | −372.88663 | −0.009 | 0.0076 |
| VASP | r2scan+rvv10 | 600 | Sn5I10 | 40.909 | 8 | −372.89986 | 0.002 | 0.0093 |
| VASP | r2scan+rvv10 (spin) | 500 | Sn8I32 | 50.811 | 2 | −989.04414 |  | 0.3234 |
| VASP | r2scan+rvv10 | 600 | Sn8I32 | 45.134 | 2 | −989.65019 | 0.008 | 0.0023 |
| VASP | r2scan+rvv10 | 600 | Sn8I32 | 45.134 | 4 | −989.66086 | 0.004 | 0.0028 |
| VASP | r2scan+rvv10 (spin) | 500 | Sc4I4O4 | 23.241 | 9 | −208.73345 |  | 0.0702 |
| VASP | r2scan+rvv10 | 600 | Sc4I4O4 | 22.387 | 6 | −208.79877 | 0.017 | 0.0091 |
| VASP | r2scan+rvv10 | 600 | Sc4I4O4 | 22.387 | 30 | −208.80718 | −0.006 | 0.0109 |
